# Thermodynamic integration for Rh: GeRh8Au3

Its self-consistent runs, the preliminary ones and those for corrections included. Energies and band edges depend on the program, functional, cutoff and k-points
| Program | Functional | Cutoff (eV) | Cell | Å³/atom | k-points | Energy (eV) | Pressure (GPa) | Largest force (eV/Å) |
| --- | --- | --- | --- | --- | --- | --- | --- | --- |
| VASP | r2scan+rvv10 | 600 | Rh1 | 13.588 | 120 | −22.94257 | 0.308 | 0.0000 |
| VASP | r2scan+rvv10 | 600 | Rh20 | 18.882 | 36 | −433.28504 | −3.826 | 7.4972 |
| VASP | r2scan+rvv10 | 600 | Rh21 | 13.729 | 36 | −479.46750 | 2.502 | 2.0608 |
| VASP | r2scan+rvv10 | 600 | Rh22 | 16.969 | 36 | −481.87557 | 1.953 | 6.8056 |
| VASP | r2scan+rvv10 | 600 | Rh23 | 16.134 | 36 | −506.17443 | 4.196 | 7.2955 |
| VASP | r2scan+rvv10 | 600 | Rh20 | 17.380 | 36 | −439.51795 | −8.401 | 3.4954 |
| VASP | r2scan+rvv10 | 600 | Rh21 | 15.826 | 36 | −469.35185 | −11.144 | 6.5921 |
| VASP | r2scan+rvv10 | 600 | Rh22 | 16.719 | 36 | −485.59954 | −4.392 | 4.1622 |
| VASP | r2scan+rvv10 | 600 | Rh23 | 14.960 | 36 | −518.23777 | −6.468 | 5.7980 |
| VASP | r2scan+rvv10 | 600 | Rh20 | 16.232 | 36 | −442.51440 | −1.291 | 5.4769 |
| VASP | r2scan+rvv10 | 600 | Rh21 | 14.713 | 36 | −475.51123 | −6.910 | 5.5030 |
| VASP | r2scan+rvv10 | 600 | Rh22 | 14.030 | 36 | −501.77035 | −2.587 | 2.8817 |
| VASP | r2scan+rvv10 | 600 | Rh23 | 14.161 | 36 | −519.05006 | 6.267 | 5.1565 |
| VASP | r2scan+rvv10 | 600 | Rh20 | 13.844 | 36 | −454.72541 | 4.863 | 5.2051 |
| VASP | r2scan+rvv10 | 600 | Rh21 | 19.391 | 36 | −454.36740 | −10.388 | 6.7279 |
| VASP | r2scan+rvv10 | 600 | Rh22 | 14.706 | 36 | −499.85408 | −10.764 | 2.2648 |
| VASP | r2scan+rvv10 | 600 | Rh23 | 18.139 | 36 | −498.83671 | −1.483 | 8.2734 |
| VASP | r2scan+rvv10 | 600 | Rh20 | 16.650 | 36 | −438.84641 | −0.244 | 9.3082 |
| VASP | r2scan+rvv10 | 600 | Rh21 | 17.897 | 36 | −458.91048 | −5.890 | 6.4385 |
